# Carrier masses: RbCu2BO3, polymorph S6

The nominal charges in RbCu2BO3 are Rb +1, Cu +1, B +3 and O -2.

Band edges (VASP, r²SCAN without spin–orbit coupling; interpolated by BoltzTraP2)
| State | Share that it stands for at 300 K | k-points | Valence top (eV) | Conduction bottom (eV) | Gap (eV) | Fit's miss at held-out points (meV) |
| --- | --- | --- | --- | --- | --- | --- |
| S6 | 1.00 | 110 | 1.861 | 3.967 | 2.106 | 0.6 |

Effective masses at 300 K and a net doping of 10¹⁷ per cm³, in mₑ (BoltzTraP2; the conductivity mass is the harmonic mean of three perpendicular axes; k and [u v w], a lattice direction within 8°, refer to the cell that was run, which may be oblique and unlike the conventional one, and directions in round brackets are Cartesian in its frame; ± is the largest change with a tenth of the k-points left out)
| State | Carriers | Edge's character in the run that relaxed the cell | Edge at k | Valleys there, with spin | Band's width (eV) | Conductivity mass | Lightest | Heaviest | Density-of-states mass |
| --- | --- | --- | --- | --- | --- | --- | --- | --- | --- |
| S6 | holes | Cu d 67%, O p 19%, Cu s 14% | (0.5, 0, 0) | 2 | 0.47 | 1.90 ± 0.02 | 1.5 along [0 −1 0] | 3.4 along [−1 0 0] | 1.9 |
| S6 | electrons | Cu d 60%, O s 13%, O p 12% | (0, 0, 0) | 2 | 0.76 | 2.16 ± 0.02 | 1.9 along [0 −1 0] | 2.8 along [−1 0 0] | 2.0 |

The undoped crystal, with the gap for atoms at rest widened by 2.35 eV, as the dielectric-dependent hybrid of r²SCAN widens it
| State | T (K) | Gap (eV) | N_c (per cm³) | N_v (per cm³) | Carriers of each kind (per cm³) |
| --- | --- | --- | --- | --- | --- |
| S6 | 300 | 4.46 | 7.0×10¹⁹ | 6.5×10¹⁹ | 2.3×10⁻¹⁸ |
| S6 | 600 | 4.46 | 2.5×10²⁰ | 2.1×10²⁰ | 42 |
| S6 | 900 | 4.46 | 4.9×10²⁰ | 4.3×10²⁰ | 1.5×10⁸ |

The doped crystal at 300 K with one time between collisions (none for a conductivity mass over 3, and no Hall factor across an axis with such a mass)
| State | Carriers | Hall factor at 10¹⁷, for a field along the lightest, middle and heaviest axes |
| --- | --- | --- |
| S6 | holes | none, none, 1.01 |
| S6 | electrons | 0.95, 0.95, 1.10 |

No mobility from the Boltzmann equation
For holes and electrons: It would need the static permittivity and the elastic constants of this cell from DFT.

Wall time and hardware
VASP, r²SCAN, the density and the bands at 110 k-points, with their fit; 21 atoms; 374 s on 60 CPUs (AMD EPYC)
BoltzTraP2, four fits of the bands with their transport sums; 21 atoms; 14 s on 4 CPUs (AMD EPYC)
BoltzTraP2, one fit with the sums for the Hall factor; 21 atoms; 7 s on 16 CPUs (AMD EPYC)
